# The linear electro-optic effect: Mg5Sn4O2F14, polymorph F1

The nominal charges in Mg5Sn4O2F14 are Mg +2, Sn +2, O -2 and F -1.

## Ordering F1-1 (P1)

It stands for 87% of the polymorph at 300 K. Its modes are its own, so what follows isn't averaged with other orderings.

The modes are from r²SCAN+rVV10, and the response to a field from r²SCAN, in our DFT code.

A field changes the inverse of ε∞ by r times the field, which is the linear electro-optic effect. In a field too fast for the crystal to change its shape, r has two parts. The electrons' is −4d/n⁴ along a principal axis, from the second-harmonic tensor d that was calculated with the piezoelectricity. In pm/V, with the light's pairs xx, yy, zz, yz, xz and xy as rows and the field along x, y and z as columns, it is:

```
 0.266   0.134   0.036
-0.228   0.003  -0.041
-0.174  -0.040   0.018
 0.050  -0.045  -0.034
 0.054   0.046  -0.133
 0.156  -0.192   0.041
```

The ions' part comes from modes that both carry a dipole p and have a Raman tensor R. A field E moves the mode by p·E/ω², which changes ε∞ by 4πR/V times that. The dipoles and tensors are those calculated for the infrared and Raman spectra. Each mode gives the following to r₁₁, the largest entry of the whole, and to its own largest entry, in pm/V:

| cm⁻¹ | Symmetry | Size of p (e/√amu) | Size of R (Å²/√amu) | To r₁₁ | Its largest |
| --- | --- | --- | --- | --- | --- |
| 38.3 | A | 0.0760 | 0.769 | 1.3228 | 1.3228 |
| 42.1 | A | 0.1052 | 0.634 | 1.4119 | 1.4119 |
| 50.1 | A | 0.1775 | 0.399 | -0.7301 | 0.7301 |
| 52.7 | A | 0.0535 | 0.455 | 0.0566 | 0.2286 |
| 55.8 | A | 0.0547 | 0.186 | -0.0072 | 0.0727 |
| 61.6 | A | 0.2504 | 0.662 | 1.6353 | 1.6353 |
| 64.6 | A | 0.1950 | 0.824 | -1.3727 | 1.3727 |
| 67.3 | A | 0.2034 | 0.488 | -0.3638 | 0.6626 |
| 68.7 | A | 0.2809 | 0.868 | 1.5094 | 1.5094 |
| 71.9 | A | 0.0640 | 0.643 | -0.0983 | 0.2517 |
| 75.3 | A | 0.0631 | 1.687 | 0.6008 | 0.6008 |
| 78.1 | A | 0.2719 | 2.077 | -3.5975 | 3.5975 |
| 82.6 | A | 0.2441 | 0.932 | 0.9962 | 0.9962 |
| 86.7 | A | 0.2682 | 1.780 | 2.4173 | 2.4173 |
| 88.3 | A | 0.3122 | 0.581 | -0.4376 | 0.5460 |
| 93.6 | A | 0.1909 | 0.553 | -0.0133 | 0.3475 |
| 95.3 | A | 0.1649 | 0.811 | 0.4449 | 0.4449 |
| 95.7 | A | 0.1287 | 0.478 | -0.0069 | 0.1310 |
| 97.6 | A | 0.2412 | 0.362 | 0.0492 | 0.2786 |
| 103.9 | A | 0.1555 | 1.170 | -0.5009 | 0.5009 |
| 106.5 | A | 0.1468 | 0.434 | 0.0247 | 0.1789 |
| 110.1 | A | 0.1369 | 0.266 | -0.0183 | 0.0568 |
| 110.8 | A | 0.0558 | 1.430 | 0.1104 | 0.1966 |
| 118.4 | A | 0.0677 | 0.857 | -0.0844 | 0.1058 |
| 119.5 | A | 0.0940 | 0.678 | -0.0856 | 0.1264 |
| 123.6 | A | 0.1103 | 0.629 | 0.1135 | 0.1208 |
| 125.5 | A | 0.1712 | 0.544 | -0.0055 | 0.1960 |
| 127.5 | A | 0.1570 | 1.230 | 0.1790 | 0.3945 |
| 130.8 | A | 0.0796 | 0.516 | 0.0094 | 0.0506 |
| 132.3 | A | 0.2272 | 0.844 | 0.1016 | 0.2871 |
| 135.2 | A | 0.1355 | 1.328 | 0.1961 | 0.3009 |
| 138.8 | A | 0.2213 | 0.173 | -0.0115 | 0.0484 |
| 139.4 | A | 0.1665 | 0.629 | 0.0257 | 0.1344 |
| 146.5 | A | 0.3033 | 1.434 | 0.4090 | 0.6685 |
| 147.2 | A | 0.1318 | 1.671 | -0.1297 | 0.3737 |
| 150.1 | A | 0.1771 | 0.746 | -0.1111 | 0.1497 |
| 153.0 | A | 0.1574 | 0.465 | 0.0771 | 0.0804 |
| 155.9 | A | 0.1129 | 0.713 | 0.0100 | 0.0819 |
| 158.3 | A | 0.1413 | 0.751 | 0.0572 | 0.1423 |
| 161.8 | A | 0.1621 | 1.250 | -0.0558 | 0.1551 |
| 167.5 | A | 0.2272 | 1.207 | 0.0400 | 0.2380 |
| 170.0 | A | 0.0929 | 0.519 | -0.0011 | 0.0564 |
| 172.7 | A | 0.2264 | 0.626 | 0.0265 | 0.1127 |
| 177.4 | A | 0.2444 | 0.524 | -0.0173 | 0.1447 |
| 178.7 | A | 0.1342 | 0.454 | 0.0017 | 0.0929 |
| 180.9 | A | 0.0789 | 1.396 | -0.0168 | 0.0985 |
| 183.5 | A | 0.1295 | 1.705 | 0.0021 | 0.1739 |
| 184.8 | A | 0.2504 | 1.171 | 0.1679 | 0.2017 |
| 188.3 | A | 0.1485 | 0.587 | -0.0661 | 0.0661 |
| 191.3 | A | 0.2053 | 0.731 | -0.0039 | 0.1081 |
| 196.3 | A | 0.1167 | 1.064 | -0.0413 | 0.0963 |
| 200.8 | A | 0.1819 | 0.626 | 0.0182 | 0.0761 |
| 202.5 | A | 0.3501 | 0.972 | -0.2419 | 0.2419 |
| 206.3 | A | 0.2406 | 0.498 | 0.0794 | 0.0794 |
| 207.6 | A | 0.2928 | 0.698 | 0.0167 | 0.1919 |
| 213.3 | A | 0.1420 | 1.126 | -0.0546 | 0.0757 |
| 217.3 | A | 0.4679 | 0.743 | -0.0453 | 0.1681 |
| 219.7 | A | 0.3548 | 1.980 | 0.3163 | 0.4667 |
| 222.1 | A | 0.1223 | 1.160 | 0.0668 | 0.0708 |
| 225.9 | A | 0.2567 | 0.611 | 0.0021 | 0.0734 |
| 227.7 | A | 0.3714 | 0.828 | -0.0874 | 0.2043 |
| 229.0 | A | 0.3657 | 1.582 | -0.1050 | 0.3335 |
| 233.9 | A | 0.0883 | 0.421 | 0.0072 | 0.0229 |
| 238.6 | A | 0.2090 | 1.544 | -0.0767 | 0.2087 |
| 243.7 | A | 0.2023 | 0.790 | 0.0531 | 0.0776 |
| 244.9 | A | 0.1814 | 1.086 | 0.0639 | 0.0982 |
| 249.0 | A | 0.1836 | 1.037 | 0.0387 | 0.0923 |
| 250.2 | A | 0.0879 | 0.434 | -0.0195 | 0.0195 |
| 251.0 | A | 0.4971 | 0.603 | -0.0495 | 0.1676 |
| 255.1 | A | 0.2219 | 0.457 | 0.0132 | 0.0436 |
| 261.8 | A | 0.3193 | 0.569 | 0.0508 | 0.0658 |
| 265.8 | A | 0.0948 | 0.360 | -0.0097 | 0.0098 |
| 266.0 | A | 0.1139 | 0.116 | -0.0003 | 0.0045 |
| 272.4 | A | 0.0741 | 0.458 | 0.0148 | 0.0148 |
| 274.2 | A | 0.2986 | 1.194 | 0.1776 | 0.1776 |
| 281.1 | A | 0.1893 | 0.434 | -0.0008 | 0.0422 |
| 283.8 | A | 0.2308 | 0.725 | 0.0636 | 0.0636 |
| 286.2 | A | 0.0856 | 1.156 | 0.0311 | 0.0322 |
| 290.6 | A | 0.3944 | 0.811 | 0.0150 | 0.1213 |
| 293.0 | A | 0.2410 | 0.239 | -0.0026 | 0.0166 |
| 296.0 | A | 0.1938 | 0.255 | -0.0114 | 0.0143 |
| 300.7 | A | 0.0777 | 1.332 | -0.0083 | 0.0301 |
| 304.3 | A | 0.4547 | 0.494 | 0.0050 | 0.0638 |
| 307.3 | A | 0.2453 | 0.222 | -0.0002 | 0.0174 |
| 311.1 | A | 0.4174 | 0.556 | 0.0502 | 0.0720 |
| 312.8 | A | 0.2174 | 0.542 | -0.0079 | 0.0274 |
| 313.5 | A | 0.4050 | 0.522 | -0.0187 | 0.0642 |
| 315.7 | A | 0.4745 | 0.249 | -0.0120 | 0.0422 |
| 316.6 | A | 0.2898 | 0.324 | 0.0010 | 0.0231 |
| 324.0 | A | 0.2605 | 0.295 | -0.0092 | 0.0165 |
| 325.8 | A | 0.1048 | 0.559 | 0.0130 | 0.0130 |
| 330.9 | A | 0.2583 | 0.593 | 0.0026 | 0.0430 |
| 335.9 | A | 0.3328 | 0.612 | 0.0190 | 0.0506 |
| 338.5 | A | 0.2007 | 0.596 | 0.0062 | 0.0246 |
| 343.4 | A | 0.2180 | 0.432 | 0.0056 | 0.0207 |
| 355.2 | A | 0.2875 | 0.681 | -0.0068 | 0.0381 |
| 358.3 | A | 0.4909 | 0.712 | -0.0162 | 0.0713 |
| 359.4 | A | 0.5269 | 1.136 | -0.0074 | 0.1225 |
| 363.7 | A | 0.2631 | 0.574 | 0.0041 | 0.0342 |
| 365.6 | A | 0.6652 | 0.216 | -0.0322 | 0.0331 |
| 367.3 | A | 0.3612 | 0.647 | -0.0152 | 0.0439 |
| 370.7 | A | 0.3563 | 0.258 | 0.0065 | 0.0099 |
| 373.4 | A | 0.4341 | 0.304 | 0.0100 | 0.0285 |
| 381.7 | A | 0.3533 | 0.376 | 0.0012 | 0.0168 |
| 386.9 | A | 0.3335 | 0.215 | 0.0028 | 0.0137 |
| 390.5 | A | 0.3981 | 0.596 | 0.0032 | 0.0518 |
| 392.6 | A | 0.4432 | 0.586 | 0.0091 | 0.0410 |
| 402.3 | A | 0.5779 | 0.414 | 0.0017 | 0.0442 |
| 405.1 | A | 0.6259 | 0.360 | 0.0130 | 0.0315 |
| 409.2 | A | 0.8169 | 0.539 | 0.0419 | 0.0658 |
| 412.2 | A | 1.1537 | 0.405 | 0.0278 | 0.0544 |
| 414.1 | A | 0.9176 | 0.779 | 0.0478 | 0.0976 |
| 418.5 | A | 0.1102 | 0.160 | 0.0002 | 0.0030 |
| 424.2 | A | 0.1507 | 0.624 | 0.0042 | 0.0164 |
| 425.6 | A | 0.4311 | 0.537 | -0.0220 | 0.0406 |
| 429.0 | A | 0.4088 | 0.360 | 0.0000 | 0.0198 |
| 430.0 | A | 0.4314 | 0.952 | 0.0516 | 0.0516 |
| 432.2 | A | 0.8549 | 0.712 | 0.0252 | 0.0909 |
| 435.3 | A | 1.1974 | 0.821 | 0.0811 | 0.1333 |
| 441.6 | A | 0.2679 | 0.650 | 0.0007 | 0.0241 |
| 443.8 | A | 0.6267 | 1.035 | 0.0418 | 0.1011 |
| 445.9 | A | 0.2382 | 0.653 | 0.0035 | 0.0182 |
| 448.8 | A | 0.6088 | 1.194 | -0.0200 | 0.0778 |
| 453.8 | A | 0.5448 | 0.331 | -0.0159 | 0.0190 |
| 458.4 | A | 0.6153 | 1.043 | 0.0061 | 0.0756 |
| 462.3 | A | 0.2419 | 0.382 | 0.0000 | 0.0124 |
| 462.8 | A | 1.0964 | 0.454 | -0.0025 | 0.0635 |
| 466.1 | A | 0.5933 | 0.317 | 0.0018 | 0.0233 |
| 472.9 | A | 0.2550 | 0.565 | -0.0136 | 0.0205 |
| 476.9 | A | 0.4801 | 0.488 | -0.0002 | 0.0313 |
| 478.9 | A | 0.1947 | 0.654 | -0.0120 | 0.0192 |
| 484.8 | A | 0.4530 | 0.233 | 0.0004 | 0.0116 |
| 489.8 | A | 0.6494 | 0.719 | -0.0085 | 0.0520 |
| 494.5 | A | 0.3640 | 0.583 | 0.0011 | 0.0270 |
| 498.1 | A | 0.1012 | 0.604 | 0.0020 | 0.0060 |
| 503.8 | A | 0.2149 | 0.974 | -0.0026 | 0.0234 |
| 511.9 | A | 0.4979 | 0.586 | 0.0049 | 0.0244 |
| 514.0 | A | 0.5334 | 0.605 | 0.0100 | 0.0382 |
| 528.4 | A | 0.2513 | 0.576 | -0.0043 | 0.0080 |
| 536.4 | A | 0.1437 | 0.501 | 0.0040 | 0.0083 |
| 545.0 | A | 0.2713 | 0.440 | 0.0022 | 0.0176 |
| 548.1 | A | 0.5554 | 0.671 | -0.0012 | 0.0566 |
| 556.3 | A | 0.2265 | 0.640 | -0.0062 | 0.0170 |
| 575.1 | A | 0.4753 | 0.467 | 0.0126 | 0.0136 |
| 577.0 | A | 0.2181 | 1.552 | 0.0081 | 0.0254 |
| 596.2 | A | 0.3770 | 1.227 | -0.0264 | 0.0282 |
| 598.7 | A | 0.2239 | 1.269 | -0.0044 | 0.0219 |

Together with the electrons' part, the tensor at zero strain is:

```
 5.069  -0.159  -0.208
 0.945  -0.214   0.497
-1.034   0.253   0.636
-1.104   0.379  -0.246
 0.713  -0.092  -0.214
-1.546  -0.269  -0.317
```

So r₁₁ is 0.266 from the electrons plus 4.803 from the ions, or 5.069 pm/V. The estimate for d gives an error under 0.001, an error of 0.03 Å² in each atom's Raman slopes 0.042, the tests of the frequencies 0.004 and the error of ε∞ 0.003, which is 0.042 in quadrature. A slow field also strains the crystal, which adds a part that isn't included. The light's frequency is taken as zero.

The error bars are numerical, and rounded up. They leave out the functional's own error, which is usually the larger, and all effects of temperature.

## Ordering F1-4 (P1)

It stands for 13% of the polymorph at 300 K. Its modes are its own, so what follows isn't averaged with other orderings.

The modes are from r²SCAN+rVV10, and the response to a field from r²SCAN, in our DFT code.

A field changes the inverse of ε∞ by r times the field, which is the linear electro-optic effect. In a field too fast for the crystal to change its shape, r has two parts. The electrons' is −4d/n⁴ along a principal axis, from the second-harmonic tensor d that was calculated with the piezoelectricity. In pm/V, with the light's pairs xx, yy, zz, yz, xz and xy as rows and the field along x, y and z as columns, it is:

```
 0.835   0.158  -0.018
-0.046   0.172   0.209
-0.011   0.094  -0.078
 0.050   0.225   0.095
-0.016   0.048  -0.007
 0.198  -0.036   0.040
```

The ions' part comes from modes that both carry a dipole p and have a Raman tensor R. A field E moves the mode by p·E/ω², which changes ε∞ by 4πR/V times that. The dipoles and tensors are those calculated for the infrared and Raman spectra. Each mode gives the following to r₁₁, the largest entry of the whole, and to its own largest entry, in pm/V:

| cm⁻¹ | Symmetry | Size of p (e/√amu) | Size of R (Å²/√amu) | To r₁₁ | Its largest |
| --- | --- | --- | --- | --- | --- |
| 37.5 | A | 0.1257 | 0.638 | 1.7098 | 1.7098 |
| 43.9 | A | 0.1482 | 0.833 | 2.2686 | 2.2686 |
| 44.1 | A | 0.0300 | 0.522 | -0.2956 | 0.2956 |
| 51.9 | A | 0.0796 | 0.753 | 0.1401 | 0.5846 |
| 54.9 | A | 0.0523 | 0.503 | 0.1860 | 0.2410 |
| 55.6 | A | 0.0322 | 1.900 | -0.7146 | 0.7146 |
| 62.2 | A | 0.1081 | 1.563 | -1.4171 | 1.4171 |
| 63.9 | A | 0.0546 | 0.697 | -0.1143 | 0.2571 |
| 72.7 | A | 0.0865 | 1.654 | 0.6207 | 0.8328 |
| 74.3 | A | 0.1053 | 1.604 | 1.0015 | 1.0015 |
| 76.4 | A | 0.1064 | 0.787 | 0.5134 | 0.5134 |
| 82.9 | A | 0.0946 | 1.236 | -0.3166 | 0.4911 |
| 85.7 | A | 0.1215 | 0.453 | 0.0799 | 0.1940 |
| 86.9 | A | 0.2663 | 0.941 | 0.7335 | 0.7335 |
| 90.5 | A | 0.1649 | 0.528 | 0.0306 | 0.2700 |
| 93.2 | A | 0.1847 | 1.975 | -0.8769 | 0.9828 |
| 96.2 | A | 0.1640 | 0.814 | 0.0304 | 0.2981 |
| 99.2 | A | 0.1059 | 0.300 | -0.0020 | 0.1322 |
| 101.9 | A | 0.0975 | 0.549 | 0.0318 | 0.1073 |
| 105.3 | A | 0.0416 | 0.271 | -0.0004 | 0.0352 |
| 110.1 | A | 0.3461 | 0.532 | -0.3109 | 0.3292 |
| 116.9 | A | 0.1531 | 0.442 | -0.0050 | 0.1240 |
| 119.4 | A | 0.2081 | 0.986 | 0.4624 | 0.4624 |
| 123.3 | A | 0.1359 | 0.815 | -0.1198 | 0.2373 |
| 124.2 | A | 0.1770 | 1.140 | 0.0723 | 0.3756 |
| 125.4 | A | 0.1896 | 0.734 | 0.0750 | 0.2672 |
| 128.7 | A | 0.1815 | 1.127 | -0.1904 | 0.3509 |
| 130.9 | A | 0.1413 | 0.566 | -0.0311 | 0.1083 |
| 134.6 | A | 0.2475 | 0.625 | -0.1639 | 0.1639 |
| 137.8 | A | 0.1779 | 0.666 | -0.0604 | 0.1418 |
| 140.6 | A | 0.1694 | 0.542 | -0.1561 | 0.1561 |
| 143.7 | A | 0.1832 | 0.766 | 0.0171 | 0.1875 |
| 145.3 | A | 0.2222 | 0.592 | -0.0203 | 0.1859 |
| 149.9 | A | 0.1035 | 1.630 | -0.0394 | 0.2738 |
| 152.8 | A | 0.1947 | 0.379 | 0.0457 | 0.1021 |
| 158.3 | A | 0.3108 | 1.784 | -0.2169 | 0.6742 |
| 159.5 | A | 0.1504 | 0.351 | -0.0096 | 0.0603 |
| 160.6 | A | 0.3364 | 1.320 | -0.4929 | 0.4929 |
| 162.3 | A | 0.1499 | 1.450 | -0.1082 | 0.2538 |
| 165.2 | A | 0.2188 | 0.661 | 0.0313 | 0.1579 |
| 169.2 | A | 0.1125 | 1.431 | -0.1034 | 0.1034 |
| 175.6 | A | 0.1610 | 0.420 | -0.0108 | 0.0412 |
| 177.3 | A | 0.2084 | 1.146 | 0.0205 | 0.2168 |
| 179.4 | A | 0.1832 | 0.893 | -0.0040 | 0.1029 |
| 181.0 | A | 0.3071 | 1.278 | -0.1990 | 0.3106 |
| 183.8 | A | 0.3040 | 0.924 | 0.1010 | 0.1436 |
| 188.2 | A | 0.2511 | 1.525 | 0.2025 | 0.3174 |
| 192.2 | A | 0.2273 | 0.730 | -0.0121 | 0.1151 |
| 195.6 | A | 0.1068 | 0.448 | 0.0083 | 0.0365 |
| 199.6 | A | 0.1334 | 0.618 | -0.0001 | 0.0513 |
| 200.5 | A | 0.2430 | 0.408 | -0.0365 | 0.0530 |
| 202.1 | A | 0.2185 | 0.811 | -0.0044 | 0.0942 |
| 205.4 | A | 0.2466 | 0.691 | -0.0318 | 0.0862 |
| 209.5 | A | 0.2838 | 1.793 | -0.2142 | 0.3059 |
| 213.1 | A | 0.1066 | 0.976 | -0.0218 | 0.0729 |
| 217.7 | A | 0.1828 | 0.534 | -0.0086 | 0.0740 |
| 218.3 | A | 0.3710 | 1.223 | 0.1815 | 0.2364 |
| 222.0 | A | 0.3627 | 0.842 | 0.1017 | 0.1327 |
| 223.5 | A | 0.1355 | 0.796 | 0.0265 | 0.0774 |
| 227.8 | A | 0.4390 | 0.223 | -0.0070 | 0.0483 |
| 233.0 | A | 0.2273 | 0.743 | 0.0957 | 0.0957 |
| 237.4 | A | 0.2362 | 0.708 | 0.0351 | 0.1067 |
| 239.2 | A | 0.3058 | 2.419 | -0.0097 | 0.5138 |
| 240.6 | A | 0.2728 | 0.745 | -0.0270 | 0.0866 |
| 243.6 | A | 0.3525 | 1.040 | -0.0103 | 0.2184 |
| 249.8 | A | 0.1478 | 0.582 | -0.0253 | 0.0253 |
| 250.4 | A | 0.1721 | 0.277 | -0.0119 | 0.0196 |
| 253.2 | A | 0.1453 | 1.243 | -0.0517 | 0.0602 |
| 256.7 | A | 0.3265 | 0.453 | -0.0069 | 0.0552 |
| 260.6 | A | 0.2264 | 0.325 | -0.0067 | 0.0360 |
| 265.1 | A | 0.1627 | 1.022 | -0.0075 | 0.0839 |
| 266.0 | A | 0.3493 | 0.437 | 0.0218 | 0.0450 |
| 270.2 | A | 0.2167 | 0.475 | 0.0063 | 0.0321 |
| 272.2 | A | 0.2034 | 1.420 | -0.0933 | 0.0980 |
| 275.9 | A | 0.1264 | 0.333 | 0.0018 | 0.0158 |
| 281.9 | A | 0.2671 | 1.613 | -0.1472 | 0.1472 |
| 283.8 | A | 0.4190 | 0.904 | -0.1044 | 0.1468 |
| 292.2 | A | 0.2651 | 0.629 | 0.0135 | 0.0386 |
| 293.1 | A | 0.2062 | 0.448 | -0.0026 | 0.0394 |
| 295.1 | A | 0.2427 | 1.223 | -0.0144 | 0.1048 |
| 298.7 | A | 0.2319 | 0.217 | 0.0063 | 0.0197 |
| 301.7 | A | 0.4468 | 0.492 | -0.0438 | 0.0438 |
| 304.0 | A | 0.5438 | 0.509 | 0.0138 | 0.0648 |
| 309.3 | A | 0.3119 | 0.654 | 0.0273 | 0.0426 |
| 311.7 | A | 0.2028 | 0.453 | -0.0084 | 0.0300 |
| 312.8 | A | 0.3906 | 0.504 | 0.0195 | 0.0520 |
| 313.2 | A | 0.2715 | 0.448 | -0.0118 | 0.0363 |
| 316.5 | A | 0.3751 | 0.509 | 0.0220 | 0.0586 |
| 321.3 | A | 0.1586 | 0.576 | -0.0166 | 0.0250 |
| 324.7 | A | 0.3530 | 0.698 | 0.0042 | 0.0484 |
| 329.9 | A | 0.0973 | 0.456 | -0.0002 | 0.0136 |
| 331.6 | A | 0.3047 | 0.768 | -0.0433 | 0.0433 |
| 333.8 | A | 0.3646 | 0.702 | 0.0181 | 0.0565 |
| 339.8 | A | 0.4265 | 1.101 | 0.0079 | 0.1211 |
| 347.1 | A | 0.2823 | 0.754 | -0.0009 | 0.0533 |
| 348.6 | A | 0.1773 | 0.832 | -0.0022 | 0.0322 |
| 350.9 | A | 0.6108 | 1.107 | 0.0285 | 0.1132 |
| 354.7 | A | 0.5705 | 0.717 | 0.0455 | 0.0921 |
| 358.1 | A | 0.4265 | 0.606 | 0.0362 | 0.0362 |
| 362.7 | A | 0.5782 | 0.662 | -0.0186 | 0.0507 |
| 364.8 | A | 0.3964 | 1.019 | -0.0015 | 0.0704 |
| 370.1 | A | 0.3717 | 0.649 | 0.0000 | 0.0287 |
| 375.0 | A | 0.7495 | 0.331 | -0.0100 | 0.0707 |
| 380.2 | A | 0.1632 | 0.212 | -0.0009 | 0.0071 |
| 381.3 | A | 0.3613 | 0.628 | -0.0276 | 0.0404 |
| 383.5 | A | 0.1277 | 0.389 | -0.0020 | 0.0115 |
| 387.2 | A | 0.4849 | 0.881 | -0.0455 | 0.0562 |
| 390.7 | A | 0.2495 | 0.859 | -0.0341 | 0.0341 |
| 397.9 | A | 0.5993 | 0.594 | -0.0003 | 0.0635 |
| 407.3 | A | 0.5608 | 0.449 | 0.0001 | 0.0378 |
| 408.3 | A | 0.6766 | 0.838 | -0.0206 | 0.0908 |
| 411.0 | A | 0.8519 | 0.804 | -0.0982 | 0.0982 |
| 417.4 | A | 0.4098 | 1.153 | 0.0157 | 0.0585 |
| 419.9 | A | 0.6853 | 0.679 | -0.0700 | 0.0733 |
| 420.3 | A | 0.4756 | 0.797 | 0.0395 | 0.0571 |
| 425.9 | A | 0.2579 | 0.758 | 0.0068 | 0.0189 |
| 428.4 | A | 0.3484 | 1.779 | 0.0202 | 0.0970 |
| 431.1 | A | 0.3730 | 0.316 | -0.0048 | 0.0250 |
| 432.8 | A | 1.0848 | 1.644 | -0.3062 | 0.3062 |
| 436.3 | A | 0.3362 | 0.530 | 0.0235 | 0.0235 |
| 440.9 | A | 0.4331 | 0.199 | 0.0091 | 0.0162 |
| 442.6 | A | 0.8956 | 0.180 | -0.0044 | 0.0230 |
| 448.5 | A | 0.2938 | 0.505 | -0.0138 | 0.0157 |
| 452.3 | A | 0.1750 | 0.354 | 0.0030 | 0.0072 |
| 453.6 | A | 0.8670 | 0.729 | 0.0265 | 0.0613 |
| 459.6 | A | 0.4029 | 0.612 | 0.0268 | 0.0282 |
| 463.4 | A | 0.6499 | 0.336 | -0.0054 | 0.0262 |
| 466.7 | A | 0.4156 | 0.764 | -0.0137 | 0.0323 |
| 472.8 | A | 0.3253 | 0.717 | 0.0070 | 0.0285 |
| 479.0 | A | 0.4600 | 1.154 | 0.0864 | 0.0864 |
| 481.8 | A | 0.4269 | 0.608 | 0.0072 | 0.0375 |
| 489.0 | A | 0.5033 | 0.940 | 0.0138 | 0.0577 |
| 492.8 | A | 0.6511 | 0.926 | 0.0096 | 0.0722 |
| 496.6 | A | 0.3421 | 0.530 | -0.0146 | 0.0161 |
| 509.8 | A | 0.3012 | 1.262 | -0.0235 | 0.0346 |
| 511.1 | A | 0.8445 | 1.328 | -0.0617 | 0.1368 |
| 519.3 | A | 0.9484 | 0.469 | -0.0152 | 0.0526 |
| 524.6 | A | 0.3861 | 1.649 | -0.0397 | 0.0556 |
| 527.2 | A | 0.5271 | 0.624 | -0.0032 | 0.0208 |
| 531.5 | A | 0.1999 | 0.761 | 0.0023 | 0.0114 |
| 547.9 | A | 0.3072 | 0.640 | 0.0014 | 0.0253 |
| 552.5 | A | 0.1428 | 0.652 | 0.0080 | 0.0080 |
| 574.2 | A | 0.3027 | 0.976 | 0.0003 | 0.0183 |
| 584.5 | A | 0.4744 | 1.881 | -0.0566 | 0.0605 |
| 591.8 | A | 0.4236 | 0.304 | -0.0056 | 0.0112 |
| 601.6 | A | 0.0373 | 1.109 | -0.0004 | 0.0036 |
| 650.6 | A | 0.6477 | 1.808 | 0.0050 | 0.0747 |

Together with the electrons' part, the tensor at zero strain is:

```
 2.383  -0.193  -0.265
-1.003  -0.223   0.651
-0.948   0.365   0.307
-1.136   0.308   0.231
-0.175   0.090  -0.054
-0.500  -0.034  -0.356
```

So r₁₁ is 0.835 from the electrons plus 1.547 from the ions, or 2.383 pm/V. The estimate for d gives an error under 0.001, an error of 0.202 Å² in each atom's Raman slopes 0.175, the tests of the frequencies 0.006 and the error of ε∞ 0.001, which is 0.175 in quadrature. A slow field also strains the crystal, which adds a part that isn't included. The light's frequency is taken as zero.

The error bars are numerical, and rounded up. They leave out the functional's own error, which is usually the larger, and all effects of temperature.
